# Powder patterns and thermal motion: Os5Pd3, polymorph S3

DFT here is VASP in r²SCAN+rVV10.

Os5Pd3 is treated as an alloy, with no charges.

Conventional cell of polymorph S3 at 300 K, from DFT's static cell and the learned potential's expansion by zero-point and thermal motion together
| Space group | a (Å) | b | c | α (°) | β | γ |
| --- | --- | --- | --- | --- | --- | --- |
| R-3m | 2.741 | 2.741 | 105.751 | 90.0 | 90.0 | 120.0 |

Its highest X-ray peaks from 2θ = 3.1° to 70°, simulated for a wavelength of 1.5406 Å and lines 0.12° wide, each given by the reflection that adds the most at its top, and how far the learned potential's own cell would shift that
| h k l | d (Å) | 2θ (°) | Peak's height (highest = 100) | Shift in 2θ (°) |
| --- | --- | --- | --- | --- |
| 1 0 1 | 2.373 | 37.88 | 52 | 0.00 |
| 0 0 48 | 2.203 | 40.93 | 52 | 0.00 |
| 0 1 23 | 2.109 | 42.84 | 72 | 0.00 |
| 1 0 25 | 2.070 | 43.69 | 100 | 0.00 |
| 0 1 26 | 2.050 | 44.14 | 43 | 0.00 |
| 1 1 0 | 1.370 | 68.40 | 39 | 0.00 |

Mean square displacements in S3 at 300 K, in the learned potential (Å²)
| Pd | Os |
| --- | --- |
| 0.0044 | 0.0019 |

Limits and warnings
Texture, absorption, anomalous scattering and diffuse scattering are left out.


The cell of S3 is still the learned potential's, as DFT didn't relax it, so the peaks' shifts between the two cells are no test of
  either.